# The study of a defect for F1-1: Sc2SnI8

Its self-consistent runs, the preliminary ones and those for corrections included. Energies and band edges depend on the cutoff and k-points, and different programs and functionals share no zero. A gap that is reported also takes in k-points off these meshes
| Program | Functional | Cutoff (eV) | Cell | Å³/atom | k-points | Energy (eV) | Band edges on its mesh (eV) | Pressure (GPa) | Largest force (eV/Å) |
| --- | --- | --- | --- | --- | --- | --- | --- | --- | --- |
| Our DFT code | r2scan+rvv10 | 500 | Sc4Sn2I16 | 39.310 | 7 | −141073.82599 | 5.0573 7.0367 | −0.144 | 0.0240 |
| Our DFT code | r2scan+rvv10 | 500 | Sc4Sn2I16 | 38.980 | 7 | −141073.82930 | 5.1714 7.1341 | −0.000 | 0.0018 |
| Our DFT code | r2scan+rvv10 | 500 | Sc4Sn2I16 | 38.980 | 31 | −141073.82875 | 5.2318 7.1225 | 0.000 | 0.0019 |
| Our DFT code | r2scan (the frozen core as stored) | 500 | Sc4Sn2I16 | 38.980 | 7 | −141114.26527 | 5.1838 7.1536 | 0.711 | 0.0200 |
| Our DFT code | r2scan (the frozen core as stored) | 500 | Sc4Sn2I16 | 38.980 | 31 | −141114.26474 | 5.2425 7.1428 | 0.712 | 0.0203 |
| Our DFT code | r2scan (the frozen core as stored) | 500 | Sc4Sn2I16 | 38.980 | 31 | −141114.26474 | 5.2425 7.1428 |  |  |
| Our DFT code | hse06 (the frozen core as stored) | 500 | Sc4Sn2I16 | 38.980 | 4 | −140906.86086 | 4.9493 7.5834 |  |  |
| Our DFT code | r2scan (the frozen core as stored) | 500 | Sc4Sn2I16 | 38.980 | 14 | −141114.26469 | 5.2011 7.1366 | 0.712 | 0.0202 |
| VASP | r2scan | 330 | Sc4Sn2I16 | 38.980 | 14 | −514.06232 |  | 0.692 | 0.0074 |
| VASP | r2scan+rvv10 | 330 | Sc4Sn2I16 | 38.980 | 14 | −508.55625 |  | 0.089 | 0.0394 |
| Our DFT code | r2scan | 500 | Sc4Sn2I16 | 38.980 | 7 | −141114.27891 | 5.1847 7.1536 | 0.713 | 0.0194 |
| Our DFT code | r2scan | 500 | Sc4Sn2I16 | 38.980 | 31 | −141114.27837 | 5.2434 7.1428 | 0.713 | 0.0197 |
| Our DFT code | r2scan | 500 | Sc4Sn2I16 | 38.980 | 7 | −141114.27891 | 5.1847 7.1536 |  |  |
| Our DFT code | r2scan | 500 | Sc4Sn2I16 | 38.980 | 13 | −141114.27851 | 5.2255 7.1435 |  |  |
| VASP | r2scan+rvv10 | 330 | Ag1 | 17.278 | 104 | −21.04334 |  | −2.380 | 0.0000 |
| VASP | r2scan+rvv10 | 330 | Sc2 | 24.910 | 100 | −22.16863 |  | −0.571 | 0.0000 |
| VASP | r2scan+rvv10 | 330 | Sn2 | 35.394 | 35 | −48.66989 |  | −1.021 | 0.0000 |
| Our DFT code | r2scan+rvv10 (spin) | 500 | Sc2I6 | 40.857 | 8 | −49446.79246 | 3.9714 6.4033 | −0.520 | 0.0252 |
| Our DFT code | r2scan+rvv10 | 500 | Sc2I6 | 38.089 | 5 | −49446.85791 | 4.8405 7.2074 | −0.053 | 0.0121 |
| Our DFT code | r2scan+rvv10 | 500 | Sc2I6 | 37.900 | 5 | −49446.86055 | 4.8985 7.2740 | −0.007 | 0.0006 |
| Our DFT code | r2scan+rvv10 | 500 | Sc2I6 | 37.900 | 30 | −49446.86072 | 4.8985 7.2259 | −0.007 | 0.0009 |
| Our DFT code | r2scan+rvv10 (spin) | 500 | Sn3I6 | 40.501 | 11 | −63270.26260 | 5.3263 7.3470 | −0.722 | 0.0424 |
| Our DFT code | r2scan+rvv10 | 500 | Sn3I6 | 38.307 | 11 | −63270.32169 | 6.0139 8.1410 | −0.026 | 0.0227 |
| Our DFT code | r2scan+rvv10 | 500 | Sn3I6 | 38.248 | 11 | −63270.32194 | 6.0311 8.1725 | 0.009 | 0.0113 |
| Our DFT code | r2scan+rvv10 | 500 | Sn3I6 | 38.248 | 36 | −63270.31049 | 6.0285 7.9532 | 0.031 | 0.0193 |
| Our DFT code | r2scan+rvv10 (spin) | 500 | Sn5I10 | 43.650 | 5 | −105450.44987 | 4.3028 6.4946 | −0.608 | 0.0416 |
| Our DFT code | r2scan+rvv10 | 500 | Sn5I10 | 40.508 | 5 | −105450.56933 | 5.3741 7.4275 | 0.006 | 0.0208 |
| Our DFT code | r2scan+rvv10 | 500 | Sn5I10 | 40.614 | 5 | −105450.57021 | 5.3226 7.3762 | 0.008 | 0.0008 |
| Our DFT code | r2scan+rvv10 | 500 | Sn5I10 | 40.614 | 19 | −105450.57971 | 5.3304 7.3764 | 0.001 | 0.0050 |

Its other runs
| Program | Run | Functional | Cutoff or basis | Atoms | k-mesh | Charge | Energy (eV) | Levels round the gap (eV) |
| --- | --- | --- | --- | --- | --- | --- | --- | --- |
| VASP | supercell | pbesol | 300 eV | 66 | one point |  | −257.62113 | 2.240 2.456 4.191 4.220 |
| VASP | supercell | pbesol | 300 eV | 67 | one point | +1 | −263.55188 | 2.318 2.523 4.285 4.293 |
| VASP | supercell | pbesol | 300 eV | 67 | one point | +1 | −263.78905 | 2.343 2.542 4.252 4.271 |
| VASP | supercell | pbesol | 300 eV | 67 | one point | +3 | −268.60599 | 2.283 2.317 2.533 4.282 |
| VASP | supercell | pbesol | 300 eV | 67 | one point | +3 | −268.88139 | 2.335 2.344 2.551 4.255 |
| VASP | supercell | pbesol | 300 eV | 67 | one point | -1 | −254.84160 | 2.530 4.391 4.417 4.441 |
| VASP | supercell | pbesol | 300 eV | 67 | one point | -1 | −254.96455 | 2.531 4.405 4.425 4.439 |
| VASP | supercell | pbesol | 300 eV | 67 | one point |  | −259.53479 | 2.544 4.260 4.296 4.335; 2.337 2.546 4.360 4.380 |
| VASP | supercell | pbesol | 300 eV | 67 | one point |  | −259.25765 | 2.525 4.309 4.326 4.349; 2.317 2.527 4.397 4.401 |
| VASP | supercell | pbesol | 300 eV | 67 | one point | +2 | −266.34472 | 2.337 2.535 4.249 4.265; 2.353 2.361 2.565 4.251 |
| VASP | supercell | r2scan+rvv10 | 330 eV | 66 | one point |  | −1525.67635 | 2.334 2.556 4.497 4.521 |
| VASP | supercell | r2scan+rvv10 | 330 eV | 67 | one point | +1 | −1549.74334 | 2.440 2.646 4.581 4.598 |
| VASP | supercell | r2scan+rvv10 | 330 eV | 67 | one point | -1 | −1540.16763 | 2.625 4.734 4.751 4.763 |
| VASP | supercell distorted for a carrier | pbesol | 300 eV | 67 | one point | +1 | −263.65036 | 2.377 2.570 4.192 4.220 |
| VASP | supercell distorted for a carrier | pbesol | 300 eV | 67 | one point | +1 | −263.51271 | 2.381 2.573 3.816 4.151 |
| VASP | supercell distorted for a carrier | r2scan+rvv10 | 330 eV | 67 | one point | +1 | −1549.46798 | 2.474 2.680 4.130 4.457 |
| VASP | supercell | pbesol | 300 eV | 67 | one point | +1 | −263.79185 | 2.347 2.545 4.247 4.269 |
